# Thermal expansion and heat capacity: Sr6Eu3Mn2CoCl24, polymorph S970

The nominal charges in Sr6Eu3Mn2CoCl24 are Sr +2, Eu +2, Mn +2, Co +2 and Cl -1.

Thermal expansion and heat capacity of polymorph S970, from harmonic phonons in the learned potential
| At 300 K | Value | Error bar | The bar covers |
| --- | --- | --- | --- |
| Volume expansion, first order (10⁻⁶/K) | 58.4 | ±16.1 | supercell, mesh and strain; the two theories |
| Volume expansion, quasi-harmonic over volume (10⁻⁶/K) | 74.4 | ±16.2 | the two theories; the fit's range |
| Grüneisen parameter, αBV/Cv | 1.23 | ±0.34 | supercell, mesh and strain; the two theories |
| Cp (J/(K mol of atoms)) | 24.40 | ±0.34 | supercell, mesh and strain; the expansion's bar |
| Vibrational entropy (J/(K mol of atoms)) | 37.44 | ±0.04 | supercell, mesh and strain |
| Static bulk modulus (GPa) | 33.7 | ±0.1 | supercell, mesh and strain |
| Bulk modulus, quasi-harmonic over volume (GPa) | 29.2 | ±1.0 | the fit's range |
| Cp (J/(g K)) | 0.439 | ±0.006 | supercell, mesh and strain; the expansion's bar |
| Debye temperature of the hot limit, from the mean square frequency (K) | 296 | not calculated | nothing |

Linear expansion of S970 at 300 K, to first order (10⁻⁶/K)
| Run | Along a | Along b | Along c | Least principal value | Middle | Greatest |
| --- | --- | --- | --- | --- | --- | --- |
| Main | 20.1 | 15.1 | 23.5 | 9.8 | 16.2 | 32.4 |
| Repeated with other settings | 20.5 | 14.8 | 24.0 | 10.4 | 15.9 | 32.4 |

Against temperature
| T (K) | Volume expansion, first order (10⁻⁶/K) | Volume expansion, quasi-harmonic over volume (10⁻⁶/K) | Cp, first order (J/(g K)) | Bulk modulus, quasi-harmonic over volume (GPa) |
| --- | --- | --- | --- | --- |
| 100 | 41.8 | 48.9 | 0.313 | 31.8 |
| 200 | 55.1 | 66.3 | 0.411 | 30.5 |
| 300 | 58.4 | 74.4 | 0.439 | 29.2 |
| 400 | 59.6 | 81.3 | 0.452 | 27.8 |
| 600 | 60.5 | 96.8 | 0.467 | 24.8 |
| 900 | 60.9 | 133.8 | 0.482 | 19.7 |

Sources of the error bar on the first-order volume expansion of S970, added in quadrature
| Source | Arithmetic | Change (10⁻⁶/K) |
| --- | --- | --- |
| supercell, mesh and strain | 58.70 − 58.39 | 0.31 |
| the two theories | 74.44 − 58.39 | 16.05 |

Limits and warnings
No bar covers anharmonicity beyond the quasi-harmonic level or the functional's error.
The potential has no spins, so magnetic order, its heat capacity and its coupling to the lattice are left out.
In S970 53% of the rms force at 600 K isn't harmonic, so its values at that temperature and above are rough.
No separate long-range electric term is added to the phonons, so the splitting of longitudinal from transverse optical modes is missing at Γ and rough near it.
Values above room temperature assume that the phase survives.

Wall time and hardware
The relaxation and the phonons at rest, under strain and at each volume, with their tests, in the learned potential, for S970 (36 atoms in the cell): 26 s on one H100 and 20 CPU cores, both shared with up to five other calculations.


The route over volume fits a parabola to the phonons' free energy and entropy. On the same volumes, other polynomials give:
| T (K) | Fit | Volume expansion (10⁻⁶/K) | Bulk modulus (GPa) |
| --- | --- | --- | --- |
| 900 | Parabola, as above | 133.8 | 19.7 |
| 900 | Cubic | 101.7 | 25.0 |
| 900 | Quartic | 82.0 | 30.8 |
So these quasi-harmonic values hang on the fit's order, which no bar covers. The higher orders also follow the noise more, so they
  don't replace the parabola's.